# More states and competing phases in DFT: KGdAl8O14

DFT here is VASP in r²SCAN+rVV10.

GdAl2, as DFT relaxed it:
Fd-3m (origin choice 1); a 7.865, b 7.865, c 7.865, α 90.0, β 90.0, γ 90.0
Gd 8b 0.000 0.000 0.500
Al 16c 0.125 0.125 0.125
Gd has 16 neighbours at 3.26–3.41 Å; Al has 12 neighbours at 2.78–3.26 Å.

The relaxation of GdAl2 on the coarser k-mesh, printed by the script:
step   energy/eV  volume/Å³  force/(eV/Å)  pressure/GPa  cycles
   1  -110.67248     122.53             0        -0.593      22
   2  -110.66932    120.096             0         1.071      18
   3  -110.67418    121.628             0          0.02      15

VASP's OSZICAR for GdAl2, on the final 7×7×7 k-mesh:
       N       E                     dE             d eps       ncg     rms          rms(c)
DAV:   1     0.412944792772E+03    0.41294E+03   -0.21710E+04  3520   0.168E+03
DAV:   2    -0.127252336280E+02   -0.42567E+03   -0.38904E+03  3840   0.336E+02
DAV:   3    -0.104831772648E+03   -0.92107E+02   -0.84439E+02  4048   0.161E+02
DAV:   4    -0.113915880463E+03   -0.90841E+01   -0.88488E+01  5800   0.585E+01
DAV:   5    -0.114265401665E+03   -0.34952E+00   -0.34846E+00  6680   0.137E+01
DAV:   6    -0.114298427731E+03   -0.33026E-01   -0.33017E-01  6224   0.292E+00    0.894E+01
DAV:   7    -0.108063238612E+03    0.62352E+01   -0.23064E+01  4808   0.664E+01    0.692E+01
DAV:   8    -0.110192526764E+03   -0.21293E+01   -0.23131E+00  6056   0.119E+01    0.839E+01
DAV:   9    -0.109137993445E+03    0.10545E+01   -0.22586E-01  5324   0.396E+00    0.126E+02
DAV:  10    -0.110652838108E+03   -0.15148E+01   -0.99526E-01  4800   0.113E+01    0.521E+01
DAV:  11    -0.110677471515E+03   -0.24633E-01   -0.21343E-01  5676   0.352E+00    0.583E+01
DAV:  12    -0.110678637064E+03   -0.11655E-02   -0.27335E-02  5528   0.155E+00    0.179E+01
DAV:  13    -0.110679257036E+03   -0.61997E-03   -0.33131E-03  6392   0.383E-01    0.123E+01
DAV:  14    -0.110680396115E+03   -0.11391E-02   -0.77404E-03  5148   0.417E-01    0.590E+00
DAV:  15    -0.110680534330E+03   -0.13822E-03   -0.22316E-03  5568   0.188E-01    0.379E+00
DAV:  16    -0.110680493352E+03    0.40978E-04   -0.69860E-04  5184   0.110E-01    0.140E+00
DAV:  17    -0.110680510840E+03   -0.17489E-04   -0.26003E-04  6168   0.626E-02    0.359E-01
DAV:  18    -0.110680518258E+03   -0.74180E-05   -0.54890E-05  4596   0.360E-02    0.364E-01
DAV:  19    -0.110680519565E+03   -0.13067E-05   -0.11599E-05  4188   0.205E-02
   1 F= -.11068052E+03 E0= -.11067616E+03  d E =-.872130E-02  mag=    15.1493

GdAl3, as DFT relaxed it:
P63/mmc; a 6.320, b 6.320, c 4.562, α 90.0, β 90.0, γ 120.0
Gd 2c 0.667 0.333 0.750
Al 6h 0.855 0.145 0.250
Gd has 20 neighbours at 3.08–4.56 Å; Al has 10 neighbours at 2.74–3.17 Å.

The relaxation of GdAl3 on the coarser k-mesh, printed by the script:
step   energy/eV  volume/Å³  force/(eV/Å)  pressure/GPa  cycles
   1  -124.07314    157.754        0.0551        -0.126      21
   2  -124.06311    154.619        0.0434         1.337      14
   3  -124.07457    157.327        0.0025        -0.025      20
   4  -124.07575    157.216        0.0073         0.077      12
   5  -124.07826    157.327          0.15         0.093      17
   6  -124.07837    157.398        0.0117        -0.036      16
   7    -124.075    157.534        0.0723          0.47      14
   8  -124.08258    157.531        0.0136        -0.083      17
   9  -124.06112     157.76        0.0883         0.465      14
  10  -124.08449    157.572        0.0057         0.073      14
  11  -124.08477    158.235        0.0442         -0.21      15
  12  -124.08575    157.752        0.0019        -0.072      16
  13  -124.08605    157.704        0.0017         0.088      13
  14  -124.15983    157.704        0.1781         0.217      21
  15  -124.15127    154.568         0.172         1.675      15
  16   -124.1903    158.122        0.1155        -0.161      14
  17  -124.20045    157.871         0.006        -0.324      11
  18  -124.20003    157.191        0.0062         0.269      11
  19  -124.20046    157.517        0.0007         0.158      13
  20  -124.20039    158.033         0.003        -0.138      16
  21  -124.20046    157.808        0.0003        -0.028      12

VASP's OSZICAR for GdAl3, on the final 7×6×6 k-mesh:
       N       E                     dE             d eps       ncg     rms          rms(c)
DAV:   1     0.453527661399E+03    0.45353E+03   -0.24113E+04  5384   0.158E+03
DAV:   2    -0.197777021505E+02   -0.47331E+03   -0.43330E+03  6040   0.337E+02
DAV:   3    -0.118934273664E+03   -0.99157E+02   -0.91259E+02  6392   0.156E+02
DAV:   4    -0.127806467301E+03   -0.88722E+01   -0.87678E+01  8896   0.560E+01
DAV:   5    -0.128088271759E+03   -0.28180E+00   -0.28134E+00  9992   0.110E+01
DAV:   6    -0.128102247114E+03   -0.13975E-01   -0.13973E-01  9544   0.205E+00    0.913E+01
DAV:   7    -0.121543181823E+03    0.65591E+01   -0.24685E+01  7296   0.611E+01    0.692E+01
DAV:   8    -0.123540576659E+03   -0.19974E+01   -0.21436E+00  9104   0.104E+01    0.814E+01
DAV:   9    -0.122258369229E+03    0.12822E+01   -0.25121E-01  7848   0.413E+00    0.118E+02
DAV:  10    -0.124162523569E+03   -0.19042E+01   -0.13121E+00  7208   0.119E+01    0.444E+01
DAV:  11    -0.124196909256E+03   -0.34386E-01   -0.25528E-01  8384   0.346E+00    0.453E+01
DAV:  12    -0.124198487861E+03   -0.15786E-02   -0.22748E-02  9040   0.110E+00    0.166E+01
DAV:  13    -0.124198521135E+03   -0.33274E-04   -0.30343E-03  9456   0.373E-01    0.104E+01
DAV:  14    -0.124199322021E+03   -0.80089E-03   -0.49872E-03  7848   0.328E-01    0.494E+00
DAV:  15    -0.124199403610E+03   -0.81589E-04   -0.10103E-03  8568   0.117E-01    0.390E+00
DAV:  16    -0.124199398495E+03    0.51146E-05   -0.79765E-04  7456   0.102E-01    0.196E+00
DAV:  17    -0.124199408363E+03   -0.98678E-05   -0.23681E-04  9536   0.741E-02    0.389E-01
DAV:  18    -0.124199407515E+03    0.84798E-06   -0.21625E-05  7304   0.250E-02
   1 F= -.12419941E+03 E0= -.12419211E+03  d E =-.145889E-01  mag=    14.2564

Al2O3, as DFT relaxed it:
R-3c; a 4.750, b 4.750, c 12.962, α 90.0, β 90.0, γ 120.0
Al 12c 0.667 0.333 0.481
O 18e 0.694 0.000 0.250
Al has 6 O at 1.85–1.96 Å.

The relaxation of Al2O3 on the coarser k-mesh, printed by the script:
step  energy/eV  volume/Å³  force/(eV/Å)  pressure/GPa  cycles
   1  -95.09897     85.139        0.0193        -2.192       9
   2  -95.10405     84.405        0.0027         0.053      11

VASP's OSZICAR for Al2O3, on the final 6×6×5 k-mesh:
       N       E                     dE             d eps       ncg     rms          rms(c)
DAV:   1    -0.951247590283E+02   -0.95125E+02   -0.14005E+00  5808   0.100E+01    0.204E+00
DAV:   2    -0.951063891540E+02    0.18370E-01   -0.93518E-02  7480   0.313E+00    0.209E+00
DAV:   3    -0.951045812356E+02    0.18079E-02   -0.14367E-02  7432   0.846E-01    0.112E+00
DAV:   4    -0.951053609926E+02   -0.77976E-03   -0.23137E-03  7168   0.654E-01    0.397E-01
DAV:   5    -0.951053893801E+02   -0.28387E-04   -0.86009E-04  7304   0.222E-01    0.288E-02
DAV:   6    -0.951053869634E+02    0.24166E-05   -0.63344E-05  7064   0.652E-02    0.154E-02
DAV:   7    -0.951054035488E+02   -0.16585E-04   -0.38110E-06  4368   0.321E-02    0.755E-03
DAV:   8    -0.951053987985E+02    0.47503E-05   -0.28282E-06  3520   0.109E-02    0.133E-03
DAV:   9    -0.951053988914E+02   -0.92918E-07   -0.26636E-07  3520   0.839E-03
   1 F= -.95105399E+02 E0= -.95105399E+02  d E =-.128603E-16
